# A search for the first reaction for S2: ErAs3O9

Its self-consistent runs, the preliminary ones and those for corrections included. Energies and band edges depend on the cutoff and k-points, and different programs and functionals share no zero
| Program | Functional | Cutoff (eV) | Cell | Å³/atom | k-points | Energy (eV) | Pressure (GPa) | Largest force (eV/Å) |
| --- | --- | --- | --- | --- | --- | --- | --- | --- |
| VASP | r2scan+rvv10 (spin) | 500 | As8O20 | 12.287 | 9 | −264.60249 |  | 0.0824 |
| VASP | r2scan+rvv10 | 600 | As8O20 | 12.138 | 6 | −264.63258 | −0.054 | 0.0322 |
| VASP | r2scan+rvv10 | 600 | As8O20 | 12.138 | 18 | −264.64078 | −0.045 | 0.0331 |
| VASP | r2scan+rvv10 (spin, 4f in the core) | 500 | Er2As2O8 | 12.832 | 9 | −174.24599 |  | 0.4614 |
| VASP | r2scan+rvv10 (4f in the core) | 600 | Er2As2O8 | 12.645 | 6 | −174.27103 | 0.006 | 0.0028 |
| VASP | r2scan+rvv10 (4f in the core) | 600 | Er2As2O8 | 12.645 | 18 | −174.27216 | 0.001 | 0.0043 |
| VASP | r2scan+rvv10 | 600 | O1H2 | 650.000 | 1 | −15.06425 | −0.002 | 0.0013 |
| VASP | r2scan+rvv10 | 600 | O1H2 | 650.000 | 1 | −15.06426 | −0.002 | 0.0012 |
| VASP | r2scan+rvv10 (spin) | 500 | H24O12 | 7.553 | 6 | −189.25167 |  | 0.1471 |
| VASP | r2scan+rvv10 | 600 | H24O12 | 7.623 | 6 | −189.36404 | 0.038 | 0.0119 |
| VASP | r2scan+rvv10 | 600 | H24O12 | 7.623 | 16 | −189.36406 | −0.232 | 0.0119 |
| VASP | r2scan+rvv10 (spin) | 500 | H24O12 | 7.799 | 6 | −189.14530 |  | 0.1302 |
| VASP | r2scan+rvv10 | 600 | H24O12 | 7.701 | 6 | −189.29032 | 0.011 | 0.0062 |
| VASP | r2scan+rvv10 | 600 | H24O12 | 7.701 | 18 | −189.29003 | −0.193 | 0.0065 |
| VASP | r2scan+rvv10 (spin) | 500 | H8O4 | 6.227 | 12 | −63.04217 |  | 0.1829 |
| VASP | r2scan+rvv10 | 600 | H8O4 | 6.064 | 12 | −63.09340 | 0.126 | 0.0226 |
| VASP | r2scan+rvv10 | 600 | H8O4 | 6.064 | 40 | −63.09294 | −0.169 | 0.0225 |
| VASP | r2scan+rvv10 (spin) | 500 | H5As3O10 | 10.502 | 16 | −138.96517 |  | 0.1201 |
| VASP | r2scan+rvv10 | 600 | H5As3O10 | 9.903 | 13 | −139.04401 | 0.015 | 0.0209 |
| VASP | r2scan+rvv10 | 600 | H5As3O10 | 9.903 | 71 | −139.04471 | −0.060 | 0.0215 |
| VASP | r2scan+rvv10 (spin, 4f in the core) | 500 | Er2As2O8 | 11.461 | 8 | −174.32654 |  | 0.4722 |
| VASP | r2scan+rvv10 (4f in the core) | 600 | Er2As2O8 | 11.257 | 8 | −174.37493 | −0.053 | 0.0368 |
| VASP | r2scan+rvv10 (4f in the core) | 600 | Er2As2O8 | 11.257 | 26 | −174.37508 | −0.064 | 0.0360 |
